# A search under pressure: Ca2GaBr3O10

DFT here is VASP in r²SCAN+rVV10.

P1 at 15 GPa, as DFT relaxed it:
P-1; a 4.712, b 6.093, c 6.907, α 72.4, β 84.0, γ 72.4
Ca 2i 0.445 0.320 0.340
Ga 1c 0.000 0.500 0.000
Br 1d 0.500 0.000 0.000
Br 2i 0.988 0.165 0.747
O 2i 0.677 0.297 0.617
O 2i 0.929 0.568 0.279
O 2i 0.774 0.941 0.419
O 2i 0.820 0.819 0.844
O 2i 0.358 0.595 0.978
Ca has 8 O at 2.25–2.55 Å; Ga has 6 O at 1.90–2.06 Å; Br has 2 or 3 O at 1.65–2.01 Å; O–O contacts of 1.47 Å.

VASP's OSZICAR for P1 at 15 GPa, and the stress from its OUTCAR, to which the script adds a correction for the finite basis (the Pulay stress):
       N       E                     dE             d eps       ncg     rms          rms(c)
DAV:   1    -0.147237390083E+03   -0.14724E+03   -0.29207E+00  9026   0.176E+01    0.155E+00
DAV:   2    -0.147237197691E+03    0.19239E-03   -0.36593E-01 10600   0.716E+00    0.159E+00
DAV:   3    -0.147242122195E+03   -0.49245E-02   -0.67564E-02 12092   0.156E+00    0.177E+00
DAV:   4    -0.147243230509E+03   -0.11083E-02   -0.82809E-03 12232   0.546E-01    0.162E+00
DAV:   5    -0.147242763624E+03    0.46689E-03   -0.51844E-03 11776   0.384E-01    0.585E-01
DAV:   6    -0.147241613501E+03    0.11501E-02   -0.35366E-03 12064   0.450E-01    0.280E-01
DAV:   7    -0.147241925319E+03   -0.31182E-03   -0.82429E-04 10824   0.194E-01    0.133E-01
DAV:   8    -0.147241932464E+03   -0.71449E-05   -0.14792E-04 12888   0.606E-02    0.207E-01
DAV:   9    -0.147242006441E+03   -0.73977E-04   -0.39384E-05  8616   0.603E-02    0.302E-01
DAV:  10    -0.147242158616E+03   -0.15217E-03   -0.32369E-05  9816   0.406E-02    0.452E-01
DAV:  11    -0.147242098611E+03    0.60006E-04   -0.32323E-06  6152   0.197E-02    0.370E-01
DAV:  12    -0.147242017814E+03    0.80797E-04   -0.36939E-06  6120   0.196E-02    0.269E-01
DAV:  13    -0.147242013073E+03    0.47409E-05   -0.21211E-06  6048   0.145E-02
   1 F= -.14724201E+03 E0= -.14724201E+03  d E =-.108638E-15
  in kB     146.68594   146.64474   146.42271    -0.16000    -0.03897     0.00189
  external pressure =      146.58 kB  Pullay stress =        0.00 kB

P2 at 15 GPa, as DFT relaxed it:
P-1; a 4.911, b 5.354, c 7.117, α 71.4, β 89.1, γ 80.9
Ca 2i 0.003 0.334 0.805
Ga 1h 0.500 0.500 0.500
Br 1b 0.000 0.000 0.500
Br 2i 0.506 0.180 0.230
O 2i 0.208 0.308 0.105
O 2i 0.404 0.519 0.767
O 2i 0.279 0.903 0.930
O 2i 0.273 0.825 0.359
O 2i 0.799 0.700 0.510
Ca has 8 O at 2.23–2.48 Å; Ga has 6 O at 1.89–1.98 Å; Br has 3 or 4 O at 1.65–2.00 Å.

VASP's OSZICAR for P2 at 15 GPa, and the stress from its OUTCAR, to which the script adds a correction for the finite basis (the Pulay stress):
       N       E                     dE             d eps       ncg     rms          rms(c)
DAV:   1    -0.146904109166E+03   -0.14690E+03   -0.29971E+00 11064   0.181E+01    0.160E+00
DAV:   2    -0.146904981379E+03   -0.87221E-03   -0.36385E-01 12624   0.759E+00    0.165E+00
DAV:   3    -0.146910712651E+03   -0.57313E-02   -0.69571E-02 14552   0.165E+00    0.173E+00
DAV:   4    -0.146912069577E+03   -0.13569E-02   -0.13797E-02 15200   0.913E-01    0.108E+00
DAV:   5    -0.146910443306E+03    0.16263E-02   -0.76115E-03 14040   0.662E-01    0.443E-01
DAV:   6    -0.146910653816E+03   -0.21051E-03   -0.23547E-03 13512   0.355E-01    0.334E-01
DAV:   7    -0.146910816735E+03   -0.16292E-03   -0.48113E-04 14936   0.175E-01    0.556E-01
DAV:   8    -0.146910605795E+03    0.21094E-03   -0.38958E-04 13768   0.202E-01    0.281E-01
DAV:   9    -0.146910544218E+03    0.61577E-04   -0.12242E-04 14608   0.691E-02    0.226E-01
DAV:  10    -0.146910568082E+03   -0.23864E-04   -0.11124E-05  8632   0.284E-02    0.253E-01
DAV:  11    -0.146910464022E+03    0.10406E-03   -0.22014E-05 10592   0.531E-02    0.131E-01
DAV:  12    -0.146910398033E+03    0.65990E-04   -0.66916E-06  8016   0.359E-02    0.338E-02
DAV:  13    -0.146910390396E+03    0.76367E-05   -0.34699E-06  7344   0.163E-02    0.245E-02
DAV:  14    -0.146910386791E+03    0.36045E-05   -0.19450E-06  7280   0.135E-02
   1 F= -.14691039E+03 E0= -.14691039E+03  d E =-.856382E-25
  in kB     146.14000   146.10947   146.06457     0.00985     0.02896    -0.04351
  external pressure =      146.10 kB  Pullay stress =        0.00 kB

P3 at 15 GPa, as DFT relaxed it:
P21; a 7.145, b 5.746, c 8.742, α 90.0, β 97.1, γ 90.0
Ca 2a 0.549 0.794 0.257
Ca 2a 0.796 0.391 0.083
Ga 2a 0.904 0.929 0.567
Br 2a 0.360 0.802 0.564
Br 2a 0.262 0.422 0.073
Br 2a 0.114 0.943 0.275
O 2a 0.585 0.403 0.256
O 2a 0.233 0.277 0.906
O 2a 0.966 0.758 0.750
O 2a 0.084 0.173 0.572
O 2a 0.737 0.135 0.671
O 2a 0.701 0.504 0.833
O 2a 0.427 0.607 0.017
O 2a 0.575 0.712 0.532
O 2a 0.253 0.561 0.623
O 2a 0.071 0.588 0.039
Ca has 7 O at 2.22–2.44 Å; Ga has 5 O at 1.88–2.03 Å; Br has 3 O at 1.66–2.09 Å.

VASP's OSZICAR for P3 at 15 GPa, and the stress from its OUTCAR, to which the script adds a correction for the finite basis (the Pulay stress):
       N       E                     dE             d eps       ncg     rms          rms(c)
DAV:   1     0.417492560903E+04    0.41749E+04   -0.11338E+05  6392   0.193E+03
DAV:   2     0.345011242734E+03   -0.38299E+04   -0.36788E+04  7792   0.894E+02
DAV:   3    -0.345784758098E+03   -0.69080E+03   -0.65403E+03 10216   0.345E+02
DAV:   4    -0.410732020356E+03   -0.64947E+02   -0.62955E+02 10896   0.128E+02
DAV:   5    -0.414401586309E+03   -0.36696E+01   -0.35798E+01 11160   0.284E+01
DAV:   6    -0.414610620368E+03   -0.20903E+00   -0.20638E+00 11384   0.685E+00    0.424E+01
DAV:   7    -0.324687798624E+03    0.89923E+02   -0.10748E+01  8840   0.224E+01    0.393E+01
DAV:   8    -0.291141868065E+03    0.33546E+02   -0.10259E+02 11168   0.569E+01    0.241E+01
DAV:   9    -0.296715368766E+03   -0.55735E+01   -0.35178E+01 10592   0.237E+01    0.265E+01
DAV:  10    -0.294593284067E+03    0.21221E+01   -0.35622E+00 10440   0.128E+01    0.226E+01
DAV:  11    -0.294114256054E+03    0.47903E+00   -0.32625E+00 11304   0.126E+01    0.858E+00
DAV:  12    -0.294193648237E+03   -0.79392E-01   -0.19108E+00 11072   0.840E+00    0.438E+00
DAV:  13    -0.294000879601E+03    0.19277E+00   -0.43165E-01 11256   0.586E+00    0.319E+00
DAV:  14    -0.293968114095E+03    0.32766E-01   -0.31211E-01 11456   0.275E+00    0.199E+00
DAV:  15    -0.293968829744E+03   -0.71565E-03   -0.27591E-02  9736   0.762E-01    0.199E+00
DAV:  16    -0.293972589836E+03   -0.37601E-02   -0.27532E-03 12216   0.369E-01    0.209E+00
DAV:  17    -0.293969364115E+03    0.32257E-02   -0.43784E-03 10280   0.509E-01    0.198E+00
DAV:  18    -0.293963460471E+03    0.59036E-02   -0.20014E-01 10256   0.292E+00    0.200E+00
DAV:  19    -0.293983198283E+03   -0.19738E-01   -0.47831E-02 10816   0.105E+00    0.256E+00
DAV:  20    -0.293962409710E+03    0.20789E-01   -0.15683E-02 10352   0.987E-01    0.201E+00
DAV:  21    -0.293996424056E+03   -0.34014E-01   -0.25623E-02 10432   0.129E+00    0.282E+00
DAV:  22    -0.293929570210E+03    0.66854E-01   -0.35424E-01 10424   0.470E+00    0.133E+00
DAV:  23    -0.293948981400E+03   -0.19411E-01   -0.12704E-01 12048   0.181E+00    0.241E+00
DAV:  24    -0.293963895435E+03   -0.14914E-01   -0.12610E-02 11592   0.796E-01    0.293E+00
DAV:  25    -0.293947334127E+03    0.16561E-01   -0.12479E-02 10224   0.927E-01    0.231E+00
DAV:  26    -0.293941460250E+03    0.58739E-02   -0.14444E-02 11016   0.750E-01    0.186E+00
DAV:  27    -0.293940684248E+03    0.77600E-03   -0.18264E-03 10016   0.299E-01    0.171E+00
DAV:  28    -0.293938646247E+03    0.20380E-02   -0.16661E-03 10832   0.294E-01    0.145E+00
DAV:  29    -0.293934470055E+03    0.41762E-02   -0.10605E-02 10624   0.737E-01    0.803E-01
DAV:  30    -0.293933609429E+03    0.86063E-03   -0.48052E-03 11864   0.430E-01    0.442E-01
DAV:  31    -0.293933766390E+03   -0.15696E-03   -0.68607E-04 11520   0.197E-01    0.279E-01
DAV:  32    -0.293933812155E+03   -0.45765E-04   -0.20526E-04 11280   0.975E-02    0.195E-01
DAV:  33    -0.293933865312E+03   -0.53157E-04   -0.74117E-05  8648   0.594E-02    0.134E-01
DAV:  34    -0.293934025192E+03   -0.15988E-03   -0.11766E-03 10672   0.246E-01    0.834E-02
DAV:  35    -0.293934014439E+03    0.10754E-04   -0.10648E-04  9400   0.619E-02    0.744E-02
DAV:  36    -0.293934006629E+03    0.78099E-05   -0.37495E-06  4704   0.157E-02
   1 F= -.29393401E+03 E0= -.29393401E+03  d E =-.289220E-12
  in kB     146.91633   146.49357   146.60535     0.00000     0.00000    -0.05672
  external pressure =      146.67 kB  Pullay stress =        0.00 kB

S1 at 15 GPa, as DFT relaxed it:
P1; a 5.402, b 8.104, c 10.506, α 80.2, β 79.6, γ 71.7
Ca 0.750 0.474 0.567
Ca 0.433 0.126 0.556
Ca 0.031 0.802 0.582
Ca 0.943 0.844 0.276
Ga 0.893 0.211 0.367
Ga 0.261 0.467 0.381
Br 0.882 0.120 0.694
Br 0.512 0.785 0.682
Br 0.010 0.203 0.146
Br 0.229 0.439 0.683
Br 0.423 0.812 0.373
Br 0.344 0.527 0.159
O 0.949 0.718 0.829
O 0.641 0.508 0.880
O 0.954 0.891 0.047
O 0.804 0.605 0.193
O 0.523 0.248 0.964
O 0.429 0.876 0.071
O 0.480 0.169 0.267
O 0.388 0.085 0.810
O 0.841 0.583 0.080
O 0.824 0.970 0.962
O 0.144 0.692 0.880
O 0.806 0.371 0.904
O 0.192 0.110 0.889
O 0.565 0.071 0.184
O 0.349 0.379 0.940
O 0.464 0.808 0.973
O 0.584 0.366 0.432
O 0.984 0.639 0.441
O 0.112 0.285 0.440
O 0.821 0.009 0.436
Ca has 3 to 5 O at 2.18–2.61 Å; Ga has 3 O at 1.80–1.86 Å; Br has 7 to 14 O at 2.75–3.38 Å (uncounted ones from 3.33); O–O contacts of 1.20–1.21 Å; Ga–Br contacts of 2.29 Å.

VASP's OSZICAR for S1 at 15 GPa, and the stress from its OUTCAR, to which the script adds a correction for the finite basis (the Pulay stress):
       N       E                     dE             d eps       ncg     rms          rms(c)
DAV:   1     0.377016961967E+04    0.37702E+04   -0.11329E+05 14260   0.181E+03
DAV:   2     0.293308068996E+03   -0.34769E+04   -0.33375E+04 17560   0.810E+02
DAV:   3    -0.326931371005E+03   -0.62024E+03   -0.58624E+03 23165   0.324E+02
DAV:   4    -0.384190860960E+03   -0.57259E+02   -0.53297E+02 23770   0.120E+02
DAV:   5    -0.387746895580E+03   -0.35560E+01   -0.34597E+01 23880   0.261E+01
DAV:   6    -0.388011599827E+03   -0.26470E+00   -0.26261E+00 25100   0.686E+00    0.368E+01
DAV:   7    -0.299558804857E+03    0.88453E+02   -0.27796E+01 22470   0.383E+01    0.262E+01
DAV:   8    -0.295251449678E+03    0.43074E+01   -0.18450E+01 24900   0.248E+01    0.203E+01
DAV:   9    -0.294361297895E+03    0.89015E+00   -0.77122E+00 26160   0.150E+01    0.156E+01
DAV:  10    -0.293925799785E+03    0.43550E+00   -0.22747E+00 22310   0.121E+01    0.461E+00
DAV:  11    -0.293912468907E+03    0.13331E-01   -0.75639E-01 23300   0.460E+00    0.167E+00
DAV:  12    -0.293905522129E+03    0.69468E-02   -0.23658E-01 23660   0.262E+00    0.157E+00
DAV:  13    -0.293899779843E+03    0.57423E-02   -0.38987E-02 23820   0.112E+00    0.146E+00
DAV:  14    -0.293896662520E+03    0.31173E-02   -0.95555E-03 27180   0.538E-01    0.135E+00
DAV:  15    -0.293893371463E+03    0.32911E-02   -0.71379E-03 23460   0.505E-01    0.690E-01
DAV:  16    -0.293891727537E+03    0.16439E-02   -0.12615E-02 23250   0.778E-01    0.223E-01
DAV:  17    -0.293891815262E+03   -0.87725E-04   -0.39212E-03 23320   0.309E-01    0.166E-01
DAV:  18    -0.293891792892E+03    0.22370E-04   -0.54958E-04 26100   0.143E-01    0.148E-01
DAV:  19    -0.293891759805E+03    0.33087E-04   -0.16750E-04 23170   0.690E-02    0.791E-02
DAV:  20    -0.293891740552E+03    0.19252E-04   -0.54565E-05 19060   0.405E-02    0.386E-02
DAV:  21    -0.293891741732E+03   -0.11797E-05   -0.27844E-05 16410   0.382E-02
   1 F= -.29389174E+03 E0= -.29389174E+03  d E =-.455629E-39  mag=    14.0000
  in kB     147.79938   147.80204   147.87370    -0.03413    -0.14580     0.07880
  external pressure =      147.83 kB  Pullay stress =        0.00 kB

CaGa2O4 at 15 GPa, as DFT relaxed it:
Pnma; a 8.864, b 2.922, c 10.330, α 90.0, β 90.0, γ 90.0
Ca 4c 0.757 0.250 0.344
Ga 4c 0.067 0.750 0.889
Ga 4c 0.418 0.250 0.896
O 4c 0.083 0.750 0.073
O 4c 0.976 0.750 0.717
O 4c 0.380 0.750 0.022
O 4c 0.206 0.250 0.838
Ca has 8 O at 2.28–2.45 Å; Ga has 6 O at 1.91–2.01 Å.

VASP's OSZICAR for CaGa2O4 at 15 GPa, and the stress from its OUTCAR, to which the script adds a correction for the finite basis (the Pulay stress):
       N       E                     dE             d eps       ncg     rms          rms(c)
DAV:   1    -0.296350798861E+03   -0.29635E+03   -0.73066E+00  7976   0.214E+01    0.337E+00
DAV:   2    -0.296387131739E+03   -0.36333E-01   -0.12877E+00  9168   0.120E+01    0.355E+00
DAV:   3    -0.296413458800E+03   -0.26327E-01   -0.31495E-01 10568   0.336E+00    0.423E+00
DAV:   4    -0.296416719706E+03   -0.32609E-02   -0.38495E-02  9616   0.254E+00    0.684E+00
DAV:   5    -0.296411498657E+03    0.52210E-02   -0.12977E-01  9888   0.506E+00    0.943E-01
DAV:   6    -0.296410640651E+03    0.85801E-03   -0.35431E-02 10816   0.143E+00    0.911E-01
DAV:   7    -0.296411643115E+03   -0.10025E-02   -0.14154E-02 11872   0.535E-01    0.107E+00
DAV:   8    -0.296411162839E+03    0.48028E-03   -0.22920E-03 11416   0.251E-01    0.104E+00
DAV:   9    -0.296406685957E+03    0.44769E-02   -0.18841E-03 10272   0.550E-01    0.580E-01
DAV:  10    -0.296405985072E+03    0.70088E-03   -0.15688E-03  7872   0.915E-01    0.473E-01
DAV:  11    -0.296406430907E+03   -0.44583E-03   -0.15564E-03  9232   0.632E-01    0.258E-01
DAV:  12    -0.296406763085E+03   -0.33218E-03   -0.88939E-04  9120   0.171E-01    0.182E-01
DAV:  13    -0.296407361714E+03   -0.59863E-03   -0.13560E-04  8192   0.672E-02    0.146E-01
DAV:  14    -0.296407435565E+03   -0.73851E-04   -0.17533E-05  5656   0.500E-02    0.160E-01
DAV:  15    -0.296407545729E+03   -0.11016E-03   -0.92669E-06  5256   0.315E-02    0.200E-01
DAV:  16    -0.296407471366E+03    0.74364E-04   -0.12622E-05  5344   0.604E-02    0.167E-01
DAV:  17    -0.296407371799E+03    0.99566E-04   -0.80421E-05  7088   0.131E-01    0.469E-02
DAV:  18    -0.296407318155E+03    0.53644E-04   -0.92567E-05  8928   0.867E-02    0.513E-02
DAV:  19    -0.296407284555E+03    0.33600E-04   -0.20086E-05  5760   0.701E-02    0.487E-02
DAV:  20    -0.296407152702E+03    0.13185E-03   -0.90704E-06  5120   0.405E-02    0.972E-02
DAV:  21    -0.296407195116E+03   -0.42414E-04   -0.12285E-05  5496   0.409E-02    0.765E-02
DAV:  22    -0.296407232834E+03   -0.37717E-04   -0.10456E-05  5296   0.359E-02    0.638E-02
DAV:  23    -0.296407375643E+03   -0.14281E-03   -0.71137E-06  5120   0.230E-02    0.589E-03
DAV:  24    -0.296407355541E+03    0.20102E-04   -0.53629E-06  5120   0.175E-02    0.924E-03
DAV:  25    -0.296407382287E+03   -0.26747E-04   -0.42326E-06  5120   0.172E-02    0.400E-03
DAV:  26    -0.296407375868E+03    0.64195E-05   -0.19496E-06  5104   0.100E-02
   1 F= -.29640738E+03 E0= -.29640738E+03  d E =-.138446E-32
  in kB     142.96479   143.23927   143.06295    -0.00000     0.00000     0.00000
  external pressure =      143.09 kB  Pullay stress =        0.00 kB

CaO2 at 15 GPa, as DFT relaxed it:
C2/c; a 6.841, b 3.398, c 6.431, α 90.0, β 119.2, γ 90.0
Ca 4e 0.000 0.339 0.250
O 8f 0.666 0.658 0.025
Ca has 8 O at 2.29–2.32 Å; O–O contacts of 1.48 Å.

VASP's OSZICAR for CaO2 at 15 GPa, and the stress from its OUTCAR, to which the script adds a correction for the finite basis (the Pulay stress):
       N       E                     dE             d eps       ncg     rms          rms(c)
DAV:   1    -0.595695376230E+02   -0.59570E+02   -0.23642E+00 10884   0.206E+01    0.229E+00
DAV:   2    -0.594912688719E+02    0.78269E-01   -0.17559E-01 12072   0.614E+00    0.884E-01
DAV:   3    -0.594921100003E+02   -0.84113E-03   -0.39521E-02 12216   0.183E+00    0.356E-01
DAV:   4    -0.594922531692E+02   -0.14317E-03   -0.46463E-03 13992   0.855E-01    0.417E-01
DAV:   5    -0.594922199059E+02    0.33263E-04   -0.34915E-04 11976   0.196E-01    0.315E-01
DAV:   6    -0.594919440335E+02    0.27587E-03   -0.10086E-03 13552   0.369E-01    0.723E-02
DAV:   7    -0.594919474720E+02   -0.34385E-05   -0.78617E-05 11388   0.841E-02    0.430E-02
DAV:   8    -0.594919458723E+02    0.15997E-05   -0.26732E-06  6464   0.262E-02
   1 F= -.59491946E+02 E0= -.59491946E+02  d E =-.762700E-37
  in kB     148.56018   148.45032   148.63353     0.00000     0.00000    -0.15693
  external pressure =      148.55 kB  Pullay stress =        0.00 kB

CaBr2O6 at 15 GPa, as DFT relaxed it:
Cc; a 6.866, b 10.313, c 6.749, α 90.0, β 120.3, γ 90.0
Ca 4a 0.521 0.875 0.025
Br 4a 0.589 0.197 0.059
Br 4a 0.541 0.549 0.983
O 4a 0.454 0.088 0.854
O 4a 0.682 0.892 0.794
O 4a 0.325 0.706 0.051
O 4a 0.239 0.165 0.114
O 4a 0.406 0.384 0.225
O 4a 0.165 0.930 0.928
Ca has 8 O at 2.26–2.53 Å; Br has 3 O at 1.64–1.68 Å.

VASP's OSZICAR for CaBr2O6 at 15 GPa, and the stress from its OUTCAR, to which the script adds a correction for the finite basis (the Pulay stress):
       N       E                     dE             d eps       ncg     rms          rms(c)
DAV:   1    -0.156483326596E+03   -0.15648E+03   -0.26422E+00  7696   0.167E+01    0.131E+00
DAV:   2    -0.156490268470E+03   -0.69419E-02   -0.25969E-01  8912   0.330E+00    0.987E-01
DAV:   3    -0.156490459234E+03   -0.19076E-03   -0.24519E-02  9208   0.960E-01    0.741E-01
DAV:   4    -0.156491559435E+03   -0.11002E-02   -0.53772E-03  8960   0.590E-01    0.225E-01
DAV:   5    -0.156491747681E+03   -0.18825E-03   -0.11092E-03  9248   0.284E-01    0.400E-02
DAV:   6    -0.156491792166E+03   -0.44484E-04   -0.28192E-04  8976   0.942E-02    0.256E-02
DAV:   7    -0.156491814440E+03   -0.22274E-04   -0.37525E-05  5904   0.567E-02    0.105E-02
DAV:   8    -0.156491818443E+03   -0.40034E-05   -0.12260E-05  5128   0.371E-02
   1 F= -.15649182E+03 E0= -.15649182E+03  d E =-.773577E-32
  in kB     148.12621   147.53469   147.74010     0.00000    -0.00000    -0.20232
  external pressure =      147.80 kB  Pullay stress =        0.00 kB

Br at 15 GPa, as DFT relaxed it:
Cmce; a 5.673, b 3.726, c 8.134, α 90.0, β 90.0, γ 90.0
Br 8f 0.500 0.174 0.121
Br has 3 neighbours at 2.36–2.80 Å.

VASP's OSZICAR for Br at 15 GPa, and the stress from its OUTCAR, to which the script adds a correction for the finite basis (the Pulay stress):
       N       E                     dE             d eps       ncg     rms          rms(c)
DAV:   1    -0.511373711665E+02   -0.51137E+02   -0.55221E-01  6612   0.482E+00    0.363E-01
DAV:   2    -0.511388583263E+02   -0.14872E-02   -0.14712E-02  7632   0.622E-01    0.236E-01
DAV:   3    -0.511388578905E+02    0.43578E-06   -0.41023E-03  7068   0.345E-01    0.436E-02
DAV:   4    -0.511388162679E+02    0.41623E-04   -0.37295E-04  7012   0.949E-02    0.272E-02
DAV:   5    -0.511388252384E+02   -0.89705E-05   -0.37777E-05  7224   0.383E-02    0.697E-03
DAV:   6    -0.511388241932E+02    0.10451E-05   -0.45402E-06  7228   0.102E-02
   1 F= -.51138824E+02 E0= -.51138824E+02  d E =-.715222E-12
  in kB     150.19838   149.37308   151.38214     0.00000     0.00000     0.00000
  external pressure =      150.32 kB  Pullay stress =        0.00 kB
